# Phonons of F1-1 in DFT: Cs2KZn6H12Au3N6O30

Calculated with VASP (r²SCAN+rVV10) and phonopy.

## The displacements

| Run | Atom | Displacement (Å) | Energy above the undisplaced cell (meV) | Restoring force over displacement (eV/Å²) | Electronic steps |
| --- | --- | --- | --- | --- | --- |
| 1 | H 1 | 0.0200 −0.0001 −0.0001 | 1.16 | 6.227 | 14 |
| 2 | H 1 | −0.0075 0.0185 −0.0001 | 3.08 | 15.526 | 15 |
| 3 | H 1 | −0.0024 −0.0037 0.0195 | 4.53 | 22.408 | 13 |
| 4 | H 2 | 0.0200 −0.0001 −0.0001 | 3.69 | 18.577 | 13 |
| 5 | H 2 | −0.0075 0.0185 −0.0001 | 1.16 | 6.104 | 14 |
| 6 | H 2 | −0.0024 −0.0037 0.0195 | 1.66 | 8.061 | 14 |
| 7 | H 3 | 0.0200 −0.0001 −0.0001 | 0.71 | 3.771 | 16 |
| 8 | H 3 | −0.0075 0.0185 −0.0001 | 0.95 | 4.718 | 14 |
| 9 | H 3 | −0.0024 −0.0037 0.0195 | 6.89 | 33.209 | 14 |
| 10 | H 4 | 0.0200 −0.0001 −0.0001 | 2.26 | 11.334 | 14 |
| 11 | H 4 | −0.0075 0.0185 −0.0001 | 1.15 | 5.854 | 14 |
| 12 | H 4 | −0.0024 −0.0037 0.0195 | 6.89 | 33.603 | 16 |
| 13 | H 5 | 0.0200 −0.0001 −0.0001 | 7.23 | 35.566 | 15 |
| 14 | H 5 | −0.0075 0.0185 −0.0001 | 2.60 | 12.929 | 14 |
| 15 | H 5 | −0.0024 −0.0037 0.0195 | 1.73 | 8.678 | 14 |
| 16 | H 6 | 0.0200 −0.0001 −0.0001 | 0.70 | 3.529 | 15 |
| 17 | H 6 | −0.0075 0.0185 −0.0001 | 0.74 | 3.699 | 16 |
| 18 | H 6 | −0.0024 −0.0037 0.0195 | 7.93 | 40.399 | 14 |
| 19 | H 7 | 0.0200 −0.0001 −0.0001 | 1.98 | 9.915 | 14 |
| 20 | H 7 | −0.0075 0.0185 −0.0001 | 3.58 | 16.350 | 15 |
| 21 | H 7 | −0.0024 −0.0037 0.0195 | 1.17 | 5.876 | 15 |
| 22 | H 8 | 0.0200 −0.0001 −0.0001 | 5.46 | 27.831 | 16 |
| 23 | H 8 | −0.0075 0.0185 −0.0001 | 1.71 | 8.818 | 14 |
| 24 | H 8 | −0.0024 −0.0037 0.0195 | 2.62 | 13.136 | 15 |
| 25 | H 9 | 0.0200 −0.0001 −0.0001 | 1.72 | 8.916 | 16 |
| 26 | H 9 | −0.0075 0.0185 −0.0001 | 0.59 | 3.023 | 14 |
| 27 | H 9 | −0.0024 −0.0037 0.0195 | 8.35 | 42.616 | 16 |
| 28 | H 10 | 0.0200 −0.0001 −0.0001 | 1.90 | 9.402 | 16 |
| 29 | H 10 | −0.0075 0.0185 −0.0001 | 2.91 | 14.373 | 15 |
| 30 | H 10 | −0.0024 −0.0037 0.0195 | 6.50 | 32.900 | 15 |
| 31 | H 11 | 0.0200 −0.0001 −0.0001 | 2.99 | 15.673 | 15 |
| 32 | H 11 | −0.0075 0.0185 −0.0001 | 3.87 | 18.957 | 14 |
| 33 | H 11 | −0.0024 −0.0037 0.0195 | 4.61 | 23.228 | 14 |
| 34 | H 12 | 0.0200 −0.0001 −0.0001 | 5.56 | 27.356 | 16 |
| 35 | H 12 | −0.0075 0.0185 −0.0001 | 5.75 | 28.020 | 14 |
| 36 | H 12 | −0.0024 −0.0037 0.0195 | 1.17 | 5.320 | 14 |
| 37 | N 13 | 0.0200 −0.0001 −0.0001 | 9.28 | 46.233 | 14 |
| 38 | N 13 | −0.0075 0.0185 −0.0001 | 13.93 | 69.152 | 16 |
| 39 | N 13 | −0.0024 −0.0037 0.0195 | 13.39 | 66.921 | 14 |
| 40 | N 14 | 0.0200 −0.0001 −0.0001 | 10.50 | 53.336 | 16 |
| 41 | N 14 | −0.0075 0.0185 −0.0001 | 13.35 | 66.237 | 16 |
| 42 | N 14 | −0.0024 −0.0037 0.0195 | 13.81 | 69.096 | 14 |
| 43 | N 15 | 0.0200 −0.0001 −0.0001 | 12.36 | 62.515 | 16 |
| 44 | N 15 | −0.0075 0.0185 −0.0001 | 5.87 | 29.582 | 14 |
| 45 | N 15 | −0.0024 −0.0037 0.0195 | 13.15 | 65.203 | 14 |
| 46 | N 16 | 0.0200 −0.0001 −0.0001 | 14.29 | 72.235 | 14 |
| 47 | N 16 | −0.0075 0.0185 −0.0001 | 13.98 | 70.559 | 16 |
| 48 | N 16 | −0.0024 −0.0037 0.0195 | 7.27 | 36.231 | 14 |
| 49 | N 17 | 0.0200 −0.0001 −0.0001 | 14.55 | 71.300 | 14 |
| 50 | N 17 | −0.0075 0.0185 −0.0001 | 14.15 | 70.116 | 17 |
| 51 | N 17 | −0.0024 −0.0037 0.0195 | 7.19 | 35.813 | 15 |
| 52 | N 18 | 0.0200 −0.0001 −0.0001 | 7.75 | 38.794 | 16 |
| 53 | N 18 | −0.0075 0.0185 −0.0001 | 9.59 | 48.125 | 14 |
| 54 | N 18 | −0.0024 −0.0037 0.0195 | 14.53 | 71.871 | 14 |
| 55 | O 19 | 0.0200 −0.0001 −0.0001 | 2.54 | 12.613 | 15 |
| 56 | O 19 | −0.0075 0.0185 −0.0001 | 3.88 | 19.485 | 15 |
| 57 | O 19 | −0.0024 −0.0037 0.0195 | 9.61 | 49.368 | 14 |
| 58 | O 20 | 0.0200 −0.0001 −0.0001 | 4.67 | 23.106 | 16 |
| 59 | O 20 | −0.0075 0.0185 −0.0001 | 3.71 | 19.541 | 15 |
| 60 | O 20 | −0.0024 −0.0037 0.0195 | 3.56 | 17.383 | 14 |
| 61 | O 21 | 0.0200 −0.0001 −0.0001 | 9.19 | 46.048 | 14 |
| 62 | O 21 | −0.0075 0.0185 −0.0001 | 5.27 | 27.007 | 15 |
| 63 | O 21 | −0.0024 −0.0037 0.0195 | 3.40 | 17.290 | 16 |
| 64 | O 22 | 0.0200 −0.0001 −0.0001 | 3.26 | 16.176 | 14 |
| 65 | O 22 | −0.0075 0.0185 −0.0001 | 3.91 | 18.607 | 16 |
| 66 | O 22 | −0.0024 −0.0037 0.0195 | 9.82 | 49.852 | 14 |
| 67 | O 23 | 0.0200 −0.0001 −0.0001 | 4.06 | 19.664 | 15 |
| 68 | O 23 | −0.0075 0.0185 −0.0001 | 4.20 | 22.709 | 14 |
| 69 | O 23 | −0.0024 −0.0037 0.0195 | 3.06 | 14.590 | 16 |
| 70 | O 24 | 0.0200 −0.0001 −0.0001 | 2.71 | 13.990 | 16 |
| 71 | O 24 | −0.0075 0.0185 −0.0001 | 2.96 | 14.315 | 14 |
| 72 | O 24 | −0.0024 −0.0037 0.0195 | 8.91 | 44.146 | 14 |
| 73 | O 25 | 0.0200 −0.0001 −0.0001 | 3.11 | 15.762 | 17 |
| 74 | O 25 | −0.0075 0.0185 −0.0001 | 7.20 | 36.299 | 13 |
| 75 | O 25 | −0.0024 −0.0037 0.0195 | 2.48 | 12.807 | 16 |
| 76 | O 26 | 0.0200 −0.0001 −0.0001 | 3.63 | 20.139 | 16 |
| 77 | O 26 | −0.0075 0.0185 −0.0001 | 1.33 | 7.413 | 15 |
| 78 | O 26 | −0.0024 −0.0037 0.0195 | 6.01 | 30.347 | 14 |
| 79 | O 27 | 0.0200 −0.0001 −0.0001 | 2.50 | 12.859 | 17 |
| 80 | O 27 | −0.0075 0.0185 −0.0001 | 4.82 | 24.247 | 14 |
| 81 | O 27 | −0.0024 −0.0037 0.0195 | 3.31 | 15.611 | 14 |
| 82 | O 28 | 0.0200 −0.0001 −0.0001 | 3.89 | 20.235 | 15 |
| 83 | O 28 | −0.0075 0.0185 −0.0001 | 11.14 | 55.991 | 15 |
| 84 | O 28 | −0.0024 −0.0037 0.0195 | 1.31 | 7.962 | 14 |
| 85 | O 29 | 0.0200 −0.0001 −0.0001 | 2.81 | 14.287 | 14 |
| 86 | O 29 | −0.0075 0.0185 −0.0001 | 9.61 | 49.418 | 14 |
| 87 | O 29 | −0.0024 −0.0037 0.0195 | 3.11 | 14.704 | 14 |
| 88 | O 30 | 0.0200 −0.0001 −0.0001 | 5.31 | 25.544 | 16 |
| 89 | O 30 | −0.0075 0.0185 −0.0001 | 8.39 | 43.454 | 15 |
| 90 | O 30 | −0.0024 −0.0037 0.0195 | 3.48 | 17.584 | 15 |
| 91 | O 31 | 0.0200 −0.0001 −0.0001 | 4.49 | 22.450 | 14 |
| 92 | O 31 | −0.0075 0.0185 −0.0001 | 4.01 | 21.085 | 16 |
| 93 | O 31 | −0.0024 −0.0037 0.0195 | 3.00 | 13.426 | 17 |
| 94 | O 32 | 0.0200 −0.0001 −0.0001 | 2.95 | 14.541 | 14 |
| 95 | O 32 | −0.0075 0.0185 −0.0001 | 2.56 | 11.846 | 13 |
| 96 | O 32 | −0.0024 −0.0037 0.0195 | 8.06 | 41.105 | 14 |
| 97 | O 33 | 0.0200 −0.0001 −0.0001 | 2.53 | 11.558 | 14 |
| 98 | O 33 | −0.0075 0.0185 −0.0001 | 5.99 | 30.399 | 14 |
| 99 | O 33 | −0.0024 −0.0037 0.0195 | 7.00 | 36.003 | 14 |
| 100 | O 34 | 0.0200 −0.0001 −0.0001 | 4.87 | 23.705 | 14 |
| 101 | O 34 | −0.0075 0.0185 −0.0001 | 2.91 | 14.405 | 14 |
| 102 | O 34 | −0.0024 −0.0037 0.0195 | 8.61 | 42.323 | 14 |
| 103 | O 35 | 0.0200 −0.0001 −0.0001 | 7.51 | 35.163 | 14 |
| 104 | O 35 | −0.0075 0.0185 −0.0001 | 1.64 | 6.379 | 15 |
| 105 | O 35 | −0.0024 −0.0037 0.0195 | 3.48 | 18.721 | 16 |
| 106 | O 36 | 0.0200 −0.0001 −0.0001 | 5.98 | 30.439 | 15 |
| 107 | O 36 | −0.0075 0.0185 −0.0001 | 8.14 | 39.558 | 14 |
| 108 | O 36 | −0.0024 −0.0037 0.0195 | 1.15 | 5.671 | 15 |
| 109 | O 37 | 0.0200 −0.0001 −0.0001 | 3.79 | 18.116 | 15 |
| 110 | O 37 | −0.0075 0.0185 −0.0001 | 0.97 | 5.499 | 14 |
| 111 | O 37 | −0.0024 −0.0037 0.0195 | 7.42 | 36.006 | 16 |
| 112 | O 38 | 0.0200 −0.0001 −0.0001 | 1.96 | 11.327 | 16 |
| 113 | O 38 | −0.0075 0.0185 −0.0001 | 6.98 | 34.001 | 14 |
| 114 | O 38 | −0.0024 −0.0037 0.0195 | 4.94 | 23.852 | 14 |
| 115 | O 39 | 0.0200 −0.0001 −0.0001 | 11.39 | 57.920 | 14 |
| 116 | O 39 | −0.0075 0.0185 −0.0001 | 4.68 | 22.942 | 14 |
| 117 | O 39 | −0.0024 −0.0037 0.0195 | 1.55 | 7.801 | 15 |
| 118 | O 40 | 0.0200 −0.0001 −0.0001 | 9.36 | 45.227 | 16 |
| 119 | O 40 | −0.0075 0.0185 −0.0001 | 2.88 | 14.680 | 15 |
| 120 | O 40 | −0.0024 −0.0037 0.0195 | 2.22 | 10.915 | 14 |
| 121 | O 41 | 0.0200 −0.0001 −0.0001 | 4.88 | 25.690 | 16 |
| 122 | O 41 | −0.0075 0.0185 −0.0001 | 3.64 | 17.363 | 17 |
| 123 | O 41 | −0.0024 −0.0037 0.0195 | 6.86 | 34.082 | 16 |
| 124 | O 42 | 0.0200 −0.0001 −0.0001 | 1.54 | 7.428 | 14 |
| 125 | O 42 | −0.0075 0.0185 −0.0001 | 2.47 | 13.219 | 16 |
| 126 | O 42 | −0.0024 −0.0037 0.0195 | 7.71 | 38.402 | 14 |
| 127 | O 43 | 0.0200 −0.0001 −0.0001 | 3.18 | 16.877 | 15 |
| 128 | O 43 | −0.0075 0.0185 −0.0001 | 4.57 | 21.763 | 14 |
| 129 | O 43 | −0.0024 −0.0037 0.0195 | 7.40 | 37.274 | 14 |
| 130 | O 44 | 0.0200 −0.0001 −0.0001 | 4.20 | 20.068 | 14 |
| 131 | O 44 | −0.0075 0.0185 −0.0001 | 6.24 | 32.381 | 15 |
| 132 | O 44 | −0.0024 −0.0037 0.0195 | 6.68 | 32.597 | 16 |
| 133 | O 45 | 0.0200 −0.0001 −0.0001 | 3.29 | 15.900 | 15 |
| 134 | O 45 | −0.0075 0.0185 −0.0001 | 2.03 | 10.666 | 14 |
| 135 | O 45 | −0.0024 −0.0037 0.0195 | 8.82 | 44.180 | 14 |
| 136 | O 46 | 0.0200 −0.0001 −0.0001 | 7.70 | 38.556 | 14 |
| 137 | O 46 | −0.0075 0.0185 −0.0001 | 5.86 | 28.581 | 15 |
| 138 | O 46 | −0.0024 −0.0037 0.0195 | 7.84 | 40.275 | 16 |
| 139 | O 47 | 0.0200 −0.0001 −0.0001 | 6.04 | 30.534 | 14 |
| 140 | O 47 | −0.0075 0.0185 −0.0001 | 7.83 | 39.389 | 14 |
| 141 | O 47 | −0.0024 −0.0037 0.0195 | 3.10 | 15.682 | 14 |
| 142 | O 48 | 0.0200 −0.0001 −0.0001 | 2.46 | 12.652 | 16 |
| 143 | O 48 | −0.0075 0.0185 −0.0001 | 3.01 | 15.981 | 16 |
| 144 | O 48 | −0.0024 −0.0037 0.0195 | 2.98 | 14.395 | 16 |
| 145 | K 49 | 0.0200 −0.0001 −0.0001 | 0.36 | 1.855 | 14 |
| 146 | K 49 | −0.0075 0.0185 −0.0001 | 0.60 | 2.952 | 14 |
| 147 | K 49 | −0.0024 −0.0037 0.0195 | 0.41 | 2.012 | 16 |
| 148 | Zn 50 | 0.0200 −0.0001 −0.0001 | 3.31 | 16.236 | 14 |
| 149 | Zn 50 | −0.0075 0.0185 −0.0001 | 1.89 | 9.584 | 14 |
| 150 | Zn 50 | −0.0024 −0.0037 0.0195 | 2.46 | 12.159 | 14 |
| 151 | Zn 51 | 0.0200 −0.0001 −0.0001 | 1.39 | 7.106 | 14 |
| 152 | Zn 51 | −0.0075 0.0185 −0.0001 | 1.92 | 9.049 | 16 |
| 153 | Zn 51 | −0.0024 −0.0037 0.0195 | 3.51 | 17.687 | 14 |
| 154 | Zn 52 | 0.0200 −0.0001 −0.0001 | 2.27 | 10.903 | 16 |
| 155 | Zn 52 | −0.0075 0.0185 −0.0001 | 2.75 | 13.373 | 16 |
| 156 | Zn 52 | −0.0024 −0.0037 0.0195 | 0.91 | 4.340 | 14 |
| 157 | Zn 53 | 0.0200 −0.0001 −0.0001 | 1.60 | 8.197 | 16 |
| 158 | Zn 53 | −0.0075 0.0185 −0.0001 | 2.62 | 12.567 | 15 |
| 159 | Zn 53 | −0.0024 −0.0037 0.0195 | 2.70 | 13.539 | 14 |
| 160 | Zn 54 | 0.0200 −0.0001 −0.0001 | 1.43 | 7.321 | 14 |
| 161 | Zn 54 | −0.0075 0.0185 −0.0001 | 2.88 | 13.941 | 15 |
| 162 | Zn 54 | −0.0024 −0.0037 0.0195 | 1.62 | 8.929 | 16 |
| 163 | Zn 55 | 0.0200 −0.0001 −0.0001 | 1.98 | 9.909 | 16 |
| 164 | Zn 55 | −0.0075 0.0185 −0.0001 | 2.88 | 14.446 | 16 |
| 165 | Zn 55 | −0.0024 −0.0037 0.0195 | 2.59 | 12.970 | 14 |
| 166 | Cs 56 | 0.0200 −0.0001 −0.0001 | 0.43 | 2.110 | 16 |
| 167 | Cs 56 | −0.0075 0.0185 −0.0001 | 0.60 | 2.747 | 16 |
| 168 | Cs 56 | −0.0024 −0.0037 0.0195 | 0.42 | 2.469 | 15 |
| 169 | Cs 57 | 0.0200 −0.0001 −0.0001 | 0.35 | 1.744 | 16 |
| 170 | Cs 57 | −0.0075 0.0185 −0.0001 | 0.56 | 2.793 | 14 |
| 171 | Cs 57 | −0.0024 −0.0037 0.0195 | 0.52 | 2.677 | 16 |
| 172 | Au 58 | 0.0200 −0.0001 −0.0001 | 2.58 | 12.095 | 16 |
| 173 | Au 58 | −0.0075 0.0185 −0.0001 | 4.81 | 24.146 | 14 |
| 174 | Au 58 | −0.0024 −0.0037 0.0195 | 1.46 | 7.324 | 14 |
| 175 | Au 59 | 0.0200 −0.0001 −0.0001 | 1.10 | 5.916 | 14 |
| 176 | Au 59 | −0.0075 0.0185 −0.0001 | 3.15 | 15.548 | 14 |
| 177 | Au 59 | −0.0024 −0.0037 0.0195 | 3.76 | 18.623 | 16 |
| 178 | Au 60 | 0.0200 −0.0001 −0.0001 | 2.40 | 11.879 | 16 |
| 179 | Au 60 | −0.0075 0.0185 −0.0001 | 3.04 | 15.151 | 14 |
| 180 | Au 60 | −0.0024 −0.0037 0.0195 | 1.85 | 9.540 | 17 |
| 181 | H 1 | −0.0200 0.0001 0.0001 | 1.31 | 6.095 | 14 |
| 182 | H 1 | 0.0075 −0.0185 0.0001 | 3.26 | 16.175 | 14 |
| 183 | H 1 | 0.0024 0.0037 −0.0195 | 3.93 | 19.855 | 14 |
| 184 | H 2 | −0.0200 0.0001 0.0001 | 3.64 | 18.032 | 14 |
| 185 | H 2 | 0.0075 −0.0185 0.0001 | 1.38 | 6.552 | 14 |
| 186 | H 2 | 0.0024 0.0037 −0.0195 | 1.67 | 8.536 | 15 |
| 187 | H 3 | −0.0200 0.0001 0.0001 | 0.86 | 4.082 | 14 |
| 188 | H 3 | 0.0075 −0.0185 0.0001 | 0.98 | 4.924 | 15 |
| 189 | H 3 | 0.0024 0.0037 −0.0195 | 7.61 | 39.367 | 14 |
| 190 | H 4 | −0.0200 0.0001 0.0001 | 2.34 | 11.628 | 16 |
| 191 | H 4 | 0.0075 −0.0185 0.0001 | 1.11 | 5.434 | 14 |
| 192 | H 4 | 0.0024 0.0037 −0.0195 | 7.46 | 38.254 | 14 |
| 193 | H 5 | −0.0200 0.0001 0.0001 | 8.00 | 40.678 | 14 |
| 194 | H 5 | 0.0075 −0.0185 0.0001 | 2.62 | 13.130 | 14 |
| 195 | H 5 | 0.0024 0.0037 −0.0195 | 1.83 | 9.093 | 14 |
| 196 | H 6 | −0.0200 0.0001 0.0001 | 0.70 | 3.481 | 14 |
| 197 | H 6 | 0.0075 −0.0185 0.0001 | 0.70 | 3.505 | 14 |
| 198 | H 6 | 0.0024 0.0037 −0.0195 | 7.02 | 34.334 | 14 |
| 199 | H 7 | −0.0200 0.0001 0.0001 | 1.89 | 9.454 | 15 |
| 200 | H 7 | 0.0075 −0.0185 0.0001 | 3.02 | 16.597 | 15 |
| 201 | H 7 | 0.0024 0.0037 −0.0195 | 1.08 | 5.357 | 14 |
| 202 | H 8 | −0.0200 0.0001 0.0001 | 4.92 | 24.114 | 14 |
| 203 | H 8 | 0.0075 −0.0185 0.0001 | 1.75 | 8.492 | 16 |
| 204 | H 8 | 0.0024 0.0037 −0.0195 | 2.68 | 13.346 | 14 |
| 205 | H 9 | −0.0200 0.0001 0.0001 | 1.76 | 8.449 | 14 |
| 206 | H 9 | 0.0075 −0.0185 0.0001 | 0.65 | 3.198 | 14 |
| 207 | H 9 | 0.0024 0.0037 −0.0195 | 7.53 | 36.891 | 14 |
| 208 | H 10 | −0.0200 0.0001 0.0001 | 1.96 | 9.850 | 14 |
| 209 | H 10 | 0.0075 −0.0185 0.0001 | 2.86 | 14.421 | 14 |
| 210 | H 10 | 0.0024 0.0037 −0.0195 | 6.08 | 29.987 | 14 |
| 211 | H 11 | −0.0200 0.0001 0.0001 | 3.35 | 15.979 | 15 |
| 212 | H 11 | 0.0075 −0.0185 0.0001 | 3.58 | 18.278 | 16 |
| 213 | H 11 | 0.0024 0.0037 −0.0195 | 4.91 | 24.354 | 15 |
| 214 | H 12 | −0.0200 0.0001 0.0001 | 4.82 | 24.572 | 16 |
| 215 | H 12 | 0.0075 −0.0185 0.0001 | 6.05 | 30.977 | 15 |
| 216 | H 12 | 0.0024 0.0037 −0.0195 | 0.90 | 4.994 | 16 |
| 217 | N 13 | −0.0200 0.0001 0.0001 | 9.54 | 47.798 | 14 |
| 218 | N 13 | 0.0075 −0.0185 0.0001 | 14.49 | 73.128 | 14 |
| 219 | N 13 | 0.0024 0.0037 −0.0195 | 13.27 | 66.438 | 15 |
| 220 | N 14 | −0.0200 0.0001 0.0001 | 10.72 | 52.760 | 15 |
| 221 | N 14 | 0.0075 −0.0185 0.0001 | 13.11 | 66.161 | 14 |
| 222 | N 14 | 0.0024 0.0037 −0.0195 | 12.99 | 64.955 | 14 |
| 223 | N 15 | −0.0200 0.0001 0.0001 | 11.96 | 59.161 | 16 |
| 224 | N 15 | 0.0075 −0.0185 0.0001 | 5.97 | 29.595 | 14 |
| 225 | N 15 | 0.0024 0.0037 −0.0195 | 12.28 | 62.016 | 14 |
| 226 | N 16 | −0.0200 0.0001 0.0001 | 13.70 | 67.869 | 14 |
| 227 | N 16 | 0.0075 −0.0185 0.0001 | 13.77 | 68.328 | 13 |
| 228 | N 16 | 0.0024 0.0037 −0.0195 | 7.22 | 36.189 | 16 |
| 229 | N 17 | −0.0200 0.0001 0.0001 | 15.08 | 76.993 | 13 |
| 230 | N 17 | 0.0075 −0.0185 0.0001 | 14.97 | 75.613 | 14 |
| 231 | N 17 | 0.0024 0.0037 −0.0195 | 7.26 | 36.349 | 13 |
| 232 | N 18 | −0.0200 0.0001 0.0001 | 7.80 | 38.961 | 15 |
| 233 | N 18 | 0.0075 −0.0185 0.0001 | 9.34 | 46.467 | 14 |
| 234 | N 18 | 0.0024 0.0037 −0.0195 | 13.91 | 70.443 | 14 |
| 235 | O 19 | −0.0200 0.0001 0.0001 | 2.40 | 12.077 | 14 |
| 236 | O 19 | 0.0075 −0.0185 0.0001 | 4.08 | 20.312 | 15 |
| 237 | O 19 | 0.0024 0.0037 −0.0195 | 8.92 | 43.463 | 15 |
| 238 | O 20 | −0.0200 0.0001 0.0001 | 4.65 | 23.505 | 15 |
| 239 | O 20 | 0.0075 −0.0185 0.0001 | 3.90 | 18.523 | 14 |
| 240 | O 20 | 0.0024 0.0037 −0.0195 | 3.18 | 16.295 | 17 |
| 241 | O 21 | −0.0200 0.0001 0.0001 | 8.20 | 40.909 | 14 |
| 242 | O 21 | 0.0075 −0.0185 0.0001 | 5.26 | 25.560 | 16 |
| 243 | O 21 | 0.0024 0.0037 −0.0195 | 3.32 | 16.206 | 14 |
| 244 | O 22 | −0.0200 0.0001 0.0001 | 3.10 | 15.589 | 16 |
| 245 | O 22 | 0.0075 −0.0185 0.0001 | 3.61 | 18.982 | 14 |
| 246 | O 22 | 0.0024 0.0037 −0.0195 | 9.30 | 45.814 | 16 |
| 247 | O 23 | −0.0200 0.0001 0.0001 | 4.13 | 21.209 | 16 |
| 248 | O 23 | 0.0075 −0.0185 0.0001 | 4.81 | 22.313 | 14 |
| 249 | O 23 | 0.0024 0.0037 −0.0195 | 3.08 | 16.096 | 16 |
| 250 | O 24 | −0.0200 0.0001 0.0001 | 2.83 | 13.735 | 13 |
| 251 | O 24 | 0.0075 −0.0185 0.0001 | 2.58 | 13.391 | 15 |
| 252 | O 24 | 0.0024 0.0037 −0.0195 | 9.89 | 49.935 | 14 |
| 253 | O 25 | −0.0200 0.0001 0.0001 | 3.16 | 15.587 | 15 |
| 254 | O 25 | 0.0075 −0.0185 0.0001 | 6.61 | 32.765 | 15 |
| 255 | O 25 | 0.0024 0.0037 −0.0195 | 2.60 | 12.426 | 14 |
| 256 | O 26 | −0.0200 0.0001 0.0001 | 4.33 | 19.611 | 14 |
| 257 | O 26 | 0.0075 −0.0185 0.0001 | 1.71 | 7.778 | 14 |
| 258 | O 26 | 0.0024 0.0037 −0.0195 | 5.76 | 28.461 | 14 |
| 259 | O 27 | −0.0200 0.0001 0.0001 | 2.65 | 12.908 | 16 |
| 260 | O 27 | 0.0075 −0.0185 0.0001 | 5.24 | 26.040 | 14 |
| 261 | O 27 | 0.0024 0.0037 −0.0195 | 2.98 | 15.808 | 14 |
| 262 | O 28 | −0.0200 0.0001 0.0001 | 4.35 | 20.956 | 14 |
| 263 | O 28 | 0.0075 −0.0185 0.0001 | 9.61 | 47.996 | 16 |
| 264 | O 28 | 0.0024 0.0037 −0.0195 | 1.84 | 7.747 | 14 |
| 265 | O 29 | −0.0200 0.0001 0.0001 | 2.94 | 14.462 | 15 |
| 266 | O 29 | 0.0075 −0.0185 0.0001 | 8.81 | 42.780 | 14 |
| 267 | O 29 | 0.0024 0.0037 −0.0195 | 2.72 | 14.457 | 14 |
| 268 | O 30 | −0.0200 0.0001 0.0001 | 5.23 | 27.193 | 14 |
| 269 | O 30 | 0.0075 −0.0185 0.0001 | 8.03 | 38.727 | 14 |
| 270 | O 30 | 0.0024 0.0037 −0.0195 | 3.49 | 17.233 | 14 |
| 271 | O 31 | −0.0200 0.0001 0.0001 | 4.76 | 23.807 | 14 |
| 272 | O 31 | 0.0075 −0.0185 0.0001 | 4.63 | 22.105 | 15 |
| 273 | O 31 | 0.0024 0.0037 −0.0195 | 2.39 | 13.519 | 13 |
| 274 | O 32 | −0.0200 0.0001 0.0001 | 2.85 | 14.401 | 15 |
| 275 | O 32 | 0.0075 −0.0185 0.0001 | 2.20 | 11.920 | 14 |
| 276 | O 32 | 0.0024 0.0037 −0.0195 | 9.52 | 46.706 | 15 |
| 277 | O 33 | −0.0200 0.0001 0.0001 | 2.08 | 11.451 | 14 |
| 278 | O 33 | 0.0075 −0.0185 0.0001 | 6.60 | 32.571 | 15 |
| 279 | O 33 | 0.0024 0.0037 −0.0195 | 6.79 | 32.892 | 14 |
| 280 | O 34 | −0.0200 0.0001 0.0001 | 4.40 | 22.582 | 13 |
| 281 | O 34 | 0.0075 −0.0185 0.0001 | 2.85 | 14.364 | 14 |
| 282 | O 34 | 0.0024 0.0037 −0.0195 | 9.44 | 47.952 | 14 |
| 283 | O 35 | −0.0200 0.0001 0.0001 | 7.41 | 39.535 | 15 |
| 284 | O 35 | 0.0075 −0.0185 0.0001 | 0.87 | 6.178 | 16 |
| 285 | O 35 | 0.0024 0.0037 −0.0195 | 3.94 | 18.339 | 14 |
| 286 | O 36 | −0.0200 0.0001 0.0001 | 5.76 | 28.314 | 14 |
| 287 | O 36 | 0.0075 −0.0185 0.0001 | 8.85 | 45.473 | 14 |
| 288 | O 36 | 0.0024 0.0037 −0.0195 | 1.13 | 5.678 | 14 |
| 289 | O 37 | −0.0200 0.0001 0.0001 | 3.42 | 17.900 | 16 |
| 290 | O 37 | 0.0075 −0.0185 0.0001 | 1.20 | 5.309 | 14 |
| 291 | O 37 | 0.0024 0.0037 −0.0195 | 8.03 | 41.290 | 13 |
| 292 | O 38 | −0.0200 0.0001 0.0001 | 2.58 | 11.326 | 14 |
| 293 | O 38 | 0.0075 −0.0185 0.0001 | 7.51 | 38.562 | 17 |
| 294 | O 38 | 0.0024 0.0037 −0.0195 | 4.58 | 23.747 | 14 |
| 295 | O 39 | −0.0200 0.0001 0.0001 | 10.09 | 49.696 | 16 |
| 296 | O 39 | 0.0075 −0.0185 0.0001 | 4.70 | 23.899 | 14 |
| 297 | O 39 | 0.0024 0.0037 −0.0195 | 1.52 | 7.514 | 14 |
| 298 | O 40 | −0.0200 0.0001 0.0001 | 10.11 | 52.299 | 16 |
| 299 | O 40 | 0.0075 −0.0185 0.0001 | 2.98 | 14.638 | 14 |
| 300 | O 40 | 0.0024 0.0037 −0.0195 | 2.18 | 11.056 | 15 |
| 301 | O 41 | −0.0200 0.0001 0.0001 | 5.07 | 24.015 | 14 |
| 302 | O 41 | 0.0075 −0.0185 0.0001 | 3.35 | 17.636 | 14 |
| 303 | O 41 | 0.0024 0.0037 −0.0195 | 7.48 | 37.600 | 14 |
| 304 | O 42 | −0.0200 0.0001 0.0001 | 1.42 | 7.422 | 16 |
| 305 | O 42 | 0.0075 −0.0185 0.0001 | 2.80 | 13.119 | 14 |
| 306 | O 42 | 0.0024 0.0037 −0.0195 | 6.90 | 34.668 | 14 |
| 307 | O 43 | −0.0200 0.0001 0.0001 | 3.41 | 16.108 | 14 |
| 308 | O 43 | 0.0075 −0.0185 0.0001 | 4.29 | 22.533 | 15 |
| 309 | O 43 | 0.0024 0.0037 −0.0195 | 8.04 | 39.856 | 16 |
| 310 | O 44 | −0.0200 0.0001 0.0001 | 3.79 | 19.815 | 15 |
| 311 | O 44 | 0.0075 −0.0185 0.0001 | 6.61 | 31.762 | 16 |
| 312 | O 44 | 0.0024 0.0037 −0.0195 | 6.34 | 32.341 | 14 |
| 313 | O 45 | −0.0200 0.0001 0.0001 | 3.21 | 16.636 | 15 |
| 314 | O 45 | 0.0075 −0.0185 0.0001 | 2.08 | 9.932 | 16 |
| 315 | O 45 | 0.0024 0.0037 −0.0195 | 9.94 | 49.672 | 14 |
| 316 | O 46 | −0.0200 0.0001 0.0001 | 8.38 | 41.882 | 13 |
| 317 | O 46 | 0.0075 −0.0185 0.0001 | 5.51 | 28.217 | 16 |
| 318 | O 46 | 0.0024 0.0037 −0.0195 | 8.67 | 42.320 | 16 |
| 319 | O 47 | −0.0200 0.0001 0.0001 | 6.70 | 33.126 | 14 |
| 320 | O 47 | 0.0075 −0.0185 0.0001 | 7.46 | 37.068 | 14 |
| 321 | O 47 | 0.0024 0.0037 −0.0195 | 3.47 | 17.099 | 14 |
| 322 | O 48 | −0.0200 0.0001 0.0001 | 2.62 | 12.725 | 16 |
| 323 | O 48 | 0.0075 −0.0185 0.0001 | 3.28 | 15.436 | 13 |
| 324 | O 48 | 0.0024 0.0037 −0.0195 | 2.91 | 15.060 | 16 |
| 325 | K 49 | −0.0200 0.0001 0.0001 | 0.40 | 1.898 | 16 |
| 326 | K 49 | 0.0075 −0.0185 0.0001 | 0.61 | 3.032 | 14 |
| 327 | K 49 | 0.0024 0.0037 −0.0195 | 0.39 | 1.974 | 14 |
| 328 | Zn 50 | −0.0200 0.0001 0.0001 | 2.90 | 15.044 | 15 |
| 329 | Zn 50 | 0.0075 −0.0185 0.0001 | 1.98 | 9.348 | 15 |
| 330 | Zn 50 | 0.0024 0.0037 −0.0195 | 2.09 | 11.056 | 14 |
| 331 | Zn 51 | −0.0200 0.0001 0.0001 | 1.32 | 6.845 | 15 |
| 332 | Zn 51 | 0.0075 −0.0185 0.0001 | 1.71 | 8.645 | 16 |
| 333 | Zn 51 | 0.0024 0.0037 −0.0195 | 3.80 | 18.353 | 13 |
| 334 | Zn 52 | −0.0200 0.0001 0.0001 | 2.25 | 11.110 | 13 |
| 335 | Zn 52 | 0.0075 −0.0185 0.0001 | 2.78 | 14.125 | 14 |
| 336 | Zn 52 | 0.0024 0.0037 −0.0195 | 1.17 | 6.326 | 14 |
| 337 | Zn 53 | −0.0200 0.0001 0.0001 | 1.55 | 7.584 | 14 |
| 338 | Zn 53 | 0.0075 −0.0185 0.0001 | 2.85 | 14.412 | 14 |
| 339 | Zn 53 | 0.0024 0.0037 −0.0195 | 2.57 | 12.669 | 15 |
| 340 | Zn 54 | −0.0200 0.0001 0.0001 | 1.54 | 7.250 | 15 |
| 341 | Zn 54 | 0.0075 −0.0185 0.0001 | 2.81 | 14.011 | 14 |
| 342 | Zn 54 | 0.0024 0.0037 −0.0195 | 1.94 | 8.542 | 14 |
| 343 | Zn 55 | −0.0200 0.0001 0.0001 | 2.06 | 10.247 | 16 |
| 344 | Zn 55 | 0.0075 −0.0185 0.0001 | 3.06 | 15.209 | 15 |
| 345 | Zn 55 | 0.0024 0.0037 −0.0195 | 2.34 | 11.584 | 16 |
| 346 | Cs 56 | −0.0200 0.0001 0.0001 | 0.43 | 2.157 | 14 |
| 347 | Cs 56 | 0.0075 −0.0185 0.0001 | 0.50 | 2.709 | 13 |
| 348 | Cs 56 | 0.0024 0.0037 −0.0195 | 0.57 | 2.452 | 14 |
| 349 | Cs 57 | −0.0200 0.0001 0.0001 | 0.36 | 1.747 | 14 |
| 350 | Cs 57 | 0.0075 −0.0185 0.0001 | 0.57 | 2.877 | 15 |
| 351 | Cs 57 | 0.0024 0.0037 −0.0195 | 0.56 | 2.730 | 14 |
| 352 | Au 58 | −0.0200 0.0001 0.0001 | 2.28 | 12.301 | 16 |
| 353 | Au 58 | 0.0075 −0.0185 0.0001 | 4.85 | 24.110 | 14 |
| 354 | Au 58 | 0.0024 0.0037 −0.0195 | 1.45 | 7.252 | 16 |
| 355 | Au 59 | −0.0200 0.0001 0.0001 | 1.25 | 5.823 | 16 |
| 356 | Au 59 | 0.0075 −0.0185 0.0001 | 3.13 | 15.842 | 16 |
| 357 | Au 59 | 0.0024 0.0037 −0.0195 | 3.72 | 18.819 | 15 |
| 358 | Au 60 | −0.0200 0.0001 0.0001 | 2.38 | 11.976 | 14 |
| 359 | Au 60 | 0.0075 −0.0185 0.0001 | 3.01 | 15.009 | 16 |
| 360 | Au 60 | 0.0024 0.0037 −0.0195 | 1.92 | 9.392 | 16 |

## The run that the report quotes

```
DAV:   7    -0.585015512511E+03    0.85084E-04   -0.44216E-03  7296   0.831E-01    0.263E-01
DAV:   8    -0.585015501822E+03    0.10689E-04   -0.89557E-04  7048   0.440E-01    0.178E-01
DAV:   9    -0.585015414474E+03    0.87348E-04   -0.51933E-04  6968   0.373E-01    0.937E-02
DAV:  10    -0.585015318470E+03    0.96003E-04   -0.54813E-04  7488   0.227E-01    0.494E-02
DAV:  11    -0.585015292213E+03    0.26258E-04   -0.19063E-04  7560   0.128E-01    0.265E-02
DAV:  12    -0.585015293279E+03   -0.10665E-05   -0.37264E-05  6624   0.602E-02    0.875E-03
DAV:  13    -0.585015294474E+03   -0.11951E-05   -0.12276E-05  4952   0.302E-02
   1 F= -.58501529E+03 E0= -.58501529E+03  d E =-.864586E-13
```

```
  FREE ENERGIE OF THE ION-ELECTRON SYSTEM (eV)
  ---------------------------------------------------
  free  energy   TOTEN  =      -585.01529447 eV

  energy  without entropy=     -585.01529447  energy(sigma->0) =     -585.01529447
 POSITION                                       TOTAL-FORCE (eV/Angst)
 -----------------------------------------------------------------------------------
      3.03502      0.89169      7.86425         0.002265      0.002901     -0.002763
     -0.00517     -0.35731      9.26174         0.001337      0.004242     -0.000658
      7.13242      0.63098      2.30066        -0.012429     -0.007420      0.040944
      2.49935     -0.30045      2.29453        -0.005207      0.000123     -0.005594
      2.62461      5.76358      9.20842         0.002182      0.000159      0.001889
      4.83095      3.52995     10.19839        -0.000120     -0.000469      0.000709
      4.34345      5.15626      2.73315        -0.005867     -0.011967     -0.000509
      2.05742      0.21909      9.00280        -0.002696      0.001386      0.000675
      2.26965      2.81362      9.55841         0.002103      0.001932      0.001063
     -1.06891      4.36172      9.44806        -0.000740     -0.001711     -0.000026
      5.74714      2.01641      0.84330         0.009873     -0.002964      0.005424
      1.43083      7.21671      1.65994        -0.008834     -0.008024     -0.021326
      2.76300      2.99152      6.85070        -0.001082      0.011223     -0.002930
      1.09321      3.21369      4.21044         0.000897     -0.003902      0.000986
     -2.04564      1.19544      8.29984         0.004638      0.007368     -0.007676
     -3.33399      5.19655      8.40377        -0.002674      0.004464     -0.000102
      5.94364     -0.33379      4.20932         1.532949     -0.132659     -0.121498
     -1.65045      5.56365      3.61057        -0.008578     -0.017589     -0.011217
      7.29761      0.80238      1.34107         0.007893      0.004298     -0.022904
      0.60883      0.19165      9.78813         0.000958     -0.000678     -0.005617
      1.71004      5.89077      9.52259        -0.004384      0.000878     -0.008459
     -0.26303      7.58677      1.40604         0.003043     -0.002016      0.010412
      3.96758      4.39685      2.26594         0.003444      0.010936      0.000825
      4.81190      3.43282     11.17897         0.003684     -0.002719     -0.003114
      4.80175      3.99750      8.57542         0.002411     -0.002203      0.001881
      5.90297      0.58854      7.33815         0.015561      0.015494      0.005526
     -1.13576      6.68905      3.80438         0.013638      0.012202     -0.005439
      3.28881      6.48237      4.35078        -0.328395      0.173662      0.000719
      3.29462      1.86124      6.62357         0.005923     -0.004376     -0.009466
      1.88871      2.45291      3.64260        -0.004405      0.003429     -0.000286
      6.68832      0.67495      3.91006        -0.330044     -0.110818      0.032160
     -2.21084      4.96369      4.54364         0.003308     -0.005146      0.008804
      3.06306      3.95590      6.13477        -0.012047      0.000511      0.007597
      0.38391      2.87034      5.15798        -0.004135     -0.002302     -0.000193
     -0.97954      1.83862      8.15512        -0.021747     -0.029207      0.005336
     -4.17506      6.14158      8.47101         0.003128     -0.003501      0.001526
      5.97121      1.12220      9.45588        -0.001900      0.008001     -0.007805
      0.98893      4.43743      3.80625         0.007853      0.002255     -0.000397
      4.73962     -0.17741      4.34504        -0.847198      0.071180      0.075344
     -2.14328      5.45819      8.13815        -0.004113      0.000040     -0.000845
      1.93445      3.10551      7.78253         0.011080     -0.006492      0.003649
     -1.60938      5.03509      2.46015        -0.003623      0.011877      0.001572
     -0.66839      3.96366     10.23812         0.001957     -0.000120     -0.000322
      5.17887      2.43033      0.17618        -0.010284      0.002544     -0.004402
      1.93267      2.75873     10.47349        -0.002765     -0.000127      0.001984
      2.94906      0.16803      8.55208         0.001271     -0.002963      0.006609
      2.21683      6.66163      1.47995        -0.003404      0.011744      0.015200
      0.82531      4.22599      0.81156         0.002496      0.006344      0.000222
      4.70728      2.63337      4.28412         0.007181      0.020857     -0.004233
      2.07908      4.84439      2.20674         0.006777     -0.002634      0.000831
      1.17433      4.63794     10.88357         0.003704      0.001286      0.004677
     -0.43158      5.74165      0.69034        -0.002916     -0.007935     -0.003157
      4.71792      4.26489      0.49020         0.002395     -0.001331      0.005844
     -0.01663      2.03412     10.18747        -0.000456     -0.004106      0.005083
      4.47221     -0.19461      9.76157         0.002286      0.000014      0.004933
      0.36997     -0.02826      6.00162        -0.021248     -0.004505     -0.009730
      0.58675      5.73636      6.51303        -0.002335     -0.012358      0.011874
      5.18677      7.20625      0.58446        -0.010976      0.005622      0.000023
      2.38148      1.04086      0.06618         0.002210      0.002325     -0.003903
     -0.12370      2.50821      1.15611        -0.003839     -0.007055      0.000249
 -----------------------------------------------------------------------------------
    total drift:                                0.006481      0.005321     -0.007382
```

## Frequencies at the wave vectors that the supercell holds, in THz

Further known sources of error: the phonons' missing dipole–dipole term.
